# Phonons of SiCl4 in DFT: Se4Si3Cl4

Calculated with VASP (r²SCAN+rVV10) and phonopy.

## The displacements

| Run | Atom | Displacement (Å) | Energy above the undisplaced cell (meV) | Restoring force over displacement (eV/Å²) | Electronic steps |
| --- | --- | --- | --- | --- | --- |
| 1 | Si 1 | 0.0200 0.0000 0.0000 | 5.17 | 25.616 | 8 |
| 2 | Cl 9 | 0.0200 0.0000 0.0000 | 1.50 | 8.145 | 9 |
| 3 | Cl 10 | 0.0200 0.0000 0.0000 | 1.69 | 7.698 | 9 |
| 4 | Cl 10 | 0.0000 0.0200 0.0000 | 1.62 | 7.365 | 9 |
| 5 | Cl 10 | 0.0000 0.0000 0.0200 | 1.79 | 8.312 | 9 |
| 6 | Si 1 | −0.0200 0.0000 0.0000 | 5.09 | 25.623 | 9 |
| 7 | Cl 9 | −0.0200 0.0000 0.0000 | 1.72 | 7.881 | 9 |
| 8 | Cl 10 | −0.0200 0.0000 0.0000 | 1.45 | 7.945 | 9 |
| 9 | Cl 10 | 0.0000 −0.0200 0.0000 | 1.38 | 7.565 | 9 |
| 10 | Cl 10 | 0.0000 0.0000 −0.0200 | 1.59 | 8.512 | 9 |

## The run that the report quotes

```
DAV:   3    -0.312523799402E+03    0.22617E-02   -0.91022E-02   368   0.669E-01    0.227E-01
DAV:   4    -0.312523000504E+03    0.79890E-03   -0.57002E-03   368   0.212E-01    0.178E-01
DAV:   5    -0.312523001042E+03   -0.53788E-06   -0.87658E-04   400   0.674E-02    0.109E-01
DAV:   6    -0.312523050022E+03   -0.48980E-04   -0.13057E-04   368   0.300E-02    0.359E-02
DAV:   7    -0.312523056701E+03   -0.66782E-05   -0.23620E-05   368   0.142E-02    0.978E-03
DAV:   8    -0.312523054558E+03    0.21424E-05   -0.46966E-06   304   0.657E-03    0.573E-03
DAV:   9    -0.312523054390E+03    0.16815E-06   -0.14257E-06   192   0.329E-03
   1 F= -.31252305E+03 E0= -.31252305E+03  d E =-.793038E-16
```

```
  FREE ENERGIE OF THE ION-ELECTRON SYSTEM (eV)
  ---------------------------------------------------
  free  energy   TOTEN  =      -312.52305439 eV

  energy  without entropy=     -312.52305439  energy(sigma->0) =     -312.52305439
 POSITION                                       TOTAL-FORCE (eV/Angst)
 -----------------------------------------------------------------------------------
      8.92733      1.34381      6.48938         0.510539     -0.000676      0.000701
      6.48938      6.48938      6.48938         0.002437      0.002389      0.001719
      3.80176      3.80176      3.80176        -0.012163      0.002158     -0.004774
      6.48938      8.94733      1.34381         0.000943     -0.001913     -0.002117
      1.34381      6.48938      8.94733        -0.001535      0.004780     -0.001901
      3.80176      1.34381      8.94733        -0.016807      0.007956     -0.002322
      8.94733      3.80176      1.34381         0.007990     -0.001718      0.007950
      1.34381      8.94733      3.80176         0.003712      0.003173      0.003185
      7.78136      2.63579      2.50978         0.003104      0.005853     -0.007391
      2.51240     10.06425      5.01722        -0.007167     -0.008306     -0.007268
      0.12835      7.65797     10.06425         0.006215     -0.007753     -0.006091
      2.63317      4.91868      5.01722         0.009568     -0.008181     -0.006340
      5.37246      5.27392      7.65797         0.005886      0.004172     -0.006229
      2.50978      7.65535      7.78136        -0.005757     -0.006643      0.006115
      2.50978      7.78136      2.63579        -0.005674      0.005092      0.005102
      0.12835      7.77874      4.91868         0.004163      0.005593     -0.006586
      5.37246     10.16279      2.51240         0.005835     -0.004662     -0.005318
     10.06425      0.12835      7.65797        -0.124546      0.097430     -0.094663
      0.22689     10.16279      2.63317         0.005306     -0.005501      0.005578
      4.91868      0.12835      7.77874        -0.002173      0.001395      0.004150
      5.01722      2.51240     10.06425        -0.001753     -0.005909     -0.004667
      7.77874      4.91868      0.12835         0.003881     -0.005662      0.002591
      0.22689      5.27392      7.77874         0.007540      0.004459      0.005748
      7.65797     10.06425      0.12835        -0.005982     -0.007584      0.005961
      7.65535      7.65535      7.65535        -0.006057     -0.005572     -0.007367
      7.65535      7.78136      2.50978        -0.005553      0.006279     -0.005064
      5.27392      7.77874      0.22689         0.005642      0.007055      0.007005
      2.63317      0.22689     10.16279         0.009668      0.006655     -0.006379
      4.91868      5.01722      2.63317        -0.004786     -0.005300      0.006674
      5.27392      7.65797      5.37246         0.004883     -0.005919      0.006099
      2.51240      5.37246     10.16279        -0.005465      0.005339     -0.004438
      7.65797      5.37246      5.27392        -0.006501      0.005566      0.006346
     10.06425      5.01722      2.51240        -0.008898     -0.005947     -0.008902
      2.63579      2.50978      7.78136         0.010175     -0.010016      0.008636
     10.16279      2.63317      0.22689        -0.008089      0.006850      0.005029
      7.78136      2.50978      7.65535        -0.124587      0.094291      0.094167
      2.63579      2.63579      2.63579         0.008926      0.006903      0.007619
      5.01722      2.63317      4.91868        -0.002613      0.003859     -0.003775
      7.77874      0.22689      5.27392        -0.122260     -0.088222     -0.097145
     10.16279      2.51240      5.37246        -0.138048     -0.101765      0.098366
 -----------------------------------------------------------------------------------
    total drift:                               -0.000103      0.000059     -0.000028
```

## Frequencies at the wave vectors that the supercell holds, in THz

Further known sources of error: the phonons' missing dipole–dipole term.
